# Inelastic neutron scattering: RbYbAu3, polymorph S24

The nominal charges in RbYbAu3 are Rb +1, Yb +2 and Au -1.

Inelastic neutron scattering of polymorph S24: peaks of a powder's coherent one-phonon spectrum at 20 K, from the learned potential's phonons, averaged over Q from 2 to 10 1/Å
A peak is a bin, 0.24 meV wide, that stands over three combined standard errors above the dip between it and any higher one. The search starts after the first bin that lies wholly above 0.1 THz, and at most the ten highest are listed.
| Energy (meV) | THz | S (fm² per meV and atom) | Standard error of S over ten batches of directions |
| --- | --- | --- | --- |
| 3.7 | 0.89 | 1.1835 | ±0.0304 |
| 5.6 | 1.35 | 0.7831 | ±0.0205 |
| 6.8 | 1.64 | 0.4720 | ±0.0200 |
| 8.4 | 2.04 | 0.3153 | ±0.0063 |
| 9.1 | 2.21 | 0.2354 | ±0.0139 |
| 9.9 | 2.38 | 0.6312 | ±0.0152 |
| 10.3 | 2.50 | 0.6233 | ±0.0135 |
| 11.3 | 2.73 | 0.4351 | ±0.0156 |
| 12.7 | 3.07 | 0.1943 | ±0.0098 |
| 17.5 | 4.22 | 0.1643 | ±0.0066 |

Limits and warnings
The bars cover the sampling alone. Incoherent scattering, absorption, scattering by several phonons and the modes' widths are left out, as is which Q and E an instrument can reach.
In S24 66% of the rms force at 600 K isn't harmonic, so its values at that temperature and above are rough.
No separate long-range electric term is added to the phonons, so the splitting of longitudinal from transverse optical modes is missing at Γ and rough near it.

Wall time and hardware
The phonons, the pair distributions and the neutron spectra together, in the learned potential, for S24 (20 atoms in the cell): 16 s on one H100 and 20 CPU cores, both shared with up to five other calculations.
